# A search for the first reaction for S473: Mn2Si3S9O

Its self-consistent runs, the preliminary ones and those for corrections included. Energies and band edges depend on the cutoff and k-points, and different programs and functionals share no zero
| Program | Functional | Cutoff (eV) | Cell | Å³/atom | k-points | Energy (eV) | Pressure (GPa) | Largest force (eV/Å) |
| --- | --- | --- | --- | --- | --- | --- | --- | --- |
| VASP | r2scan+rvv10 (spin) | 500 | Mn1S2 | 19.612 | 17 | −34.07931 |  | 0.0379 |
| VASP | r2scan+rvv10 (spin) | 600 | Mn1S2 | 18.336 | 17 | −34.11608 | −0.089 | 0.0013 |
| VASP | r2scan+rvv10 (spin) | 600 | Mn1S2 | 18.295 | 24 | −34.11690 | 0.001 | 0.0049 |
| VASP | r2scan+rvv10 (spin) | 600 | Mn1S2 | 18.295 | 69 | −34.12772 | −0.048 | 0.0079 |
| VASP | r2scan+rvv10 (spin) | 500 | Mn2S4 | 18.295 | 34 | −68.14458 |  | 0.1053 |
| VASP | r2scan+rvv10 (spin) | 500 | Mn1S2 | 18.295 | 29 | −34.11399 |  | 0.0067 |
| VASP | r2scan+rvv10 (spin) | 500 | Mn1S2 | 18.295 | 28 | −34.11139 |  | 0.0089 |
| VASP | r2scan+rvv10 (spin) | 500 | Mn2S4 | 18.295 | 16 | −68.22312 |  | 0.0241 |
| VASP | r2scan+rvv10 (spin) | 500 | Mn2S4 | 18.295 | 36 | −68.14166 |  | 0.1006 |
| VASP | r2scan+rvv10 (spin) | 500 | Mn4S8 | 18.295 | 8 | −136.44594 |  | 0.0183 |
| VASP | r2scan+rvv10 (spin) | 600 | Mn1S2 | 18.295 | 56 | −34.12761 | −0.040 | 0.0071 |
| VASP | r2scan+rvv10 (spin) | 500 | Mn1S2 | 19.612 | 54 | −34.09372 |  | 0.0431 |
| VASP | r2scan+rvv10 (spin) | 500 | Mn2S4 | 19.612 | 92 | −68.11306 |  | 0.1629 |
| VASP | r2scan+rvv10 (spin) | 500 | Mn1S2 | 19.612 | 69 | −34.09368 |  | 0.0434 |
| VASP | r2scan+rvv10 (spin) | 500 | Si3O6 | 12.652 | 13 | −88.07432 |  | 0.0494 |
| VASP | r2scan+rvv10 | 600 | Si3O6 | 12.206 | 7 | −88.09408 | −0.076 | 0.0245 |
| VASP | r2scan+rvv10 | 600 | Si3O6 | 12.206 | 27 | −88.09413 | −0.072 | 0.0242 |
| VASP | r2scan+rvv10 (spin) | 500 | Si4S8 | 24.853 | 9 | −106.35600 |  | 0.0833 |
| VASP | r2scan+rvv10 | 600 | Si4S8 | 22.900 | 6 | −106.43516 | 0.018 | 0.0068 |
| VASP | r2scan+rvv10 | 600 | Si4S8 | 22.822 | 7 | −106.44437 | 0.020 | 0.0027 |
| VASP | r2scan+rvv10 | 600 | Si4S8 | 22.822 | 28 | −106.44898 | 0.082 | 0.0064 |
| VASP | r2scan+rvv10 (spin) | 500 | Si2S4 | 27.699 | 11 | −53.10317 |  | 0.0246 |
| VASP | r2scan+rvv10 | 600 | Si2S4 | 24.279 | 8 | −53.18074 | 0.004 | 0.0025 |
| VASP | r2scan+rvv10 | 600 | Si2S4 | 24.246 | 8 | −53.18081 | 0.006 | 0.0011 |
| VASP | r2scan+rvv10 | 600 | Si2S4 | 24.246 | 30 | −53.17896 | 0.072 | 0.0045 |
| VASP | r2scan+rvv10 | 600 | O1H2 | 650.000 | 1 | −15.06426 | −0.002 | 0.0012 |
| VASP | r2scan+rvv10 | 600 | O1H2 | 650.000 | 1 | −15.06427 | −0.002 | 0.0012 |
| VASP | r2scan+rvv10 (spin) | 500 | H24O12 | 7.553 | 6 | −189.25167 |  | 0.1471 |
| VASP | r2scan+rvv10 | 600 | H24O12 | 7.623 | 6 | −189.36404 | 0.038 | 0.0119 |
| VASP | r2scan+rvv10 | 600 | H24O12 | 7.623 | 16 | −189.36342 | −0.243 | 0.0127 |
| VASP | r2scan+rvv10 (spin) | 500 | H24O12 | 7.799 | 6 | −189.14530 |  | 0.1302 |
| VASP | r2scan+rvv10 | 600 | H24O12 | 7.701 | 6 | −189.29033 | 0.054 | 0.0072 |
| VASP | r2scan+rvv10 | 600 | H24O12 | 7.701 | 18 | −189.29000 | −0.189 | 0.0077 |
| VASP | r2scan+rvv10 (spin) | 500 | H8O4 | 6.227 | 12 | −63.04217 |  | 0.1829 |
| VASP | r2scan+rvv10 | 600 | H8O4 | 6.065 | 12 | −63.09342 | 0.128 | 0.0228 |
| VASP | r2scan+rvv10 | 600 | H8O4 | 6.065 | 40 | −63.09315 | −0.150 | 0.0230 |
| VASP | r2scan+rvv10 (spin) | 500 | H16S8 | 15.047 | 6 | −121.36924 |  | 0.0633 |
| VASP | r2scan+rvv10 | 600 | H16S8 | 14.144 | 5 | −121.42467 | 0.048 | 0.0147 |
| VASP | r2scan+rvv10 | 600 | H16S8 | 14.144 | 22 | −121.47370 | −0.056 | 0.0330 |
| VASP | r2scan+rvv10 (spin) | 500 | Si8S16 | 26.030 | 5 | −212.55219 |  | 0.1238 |
| VASP | r2scan+rvv10 | 600 | Si8S16 | 23.372 | 5 | −212.81555 | 0.029 | 0.0132 |
| VASP | r2scan+rvv10 | 600 | Si8S16 | 23.372 | 20 | −212.81941 | 0.081 | 0.0136 |
| VASP | r2scan+rvv10 | 600 | S1H2 | 650.000 | 1 | −14.82476 | −0.001 | 0.0001 |
| VASP | r2scan+rvv10 | 600 | S1H2 | 650.000 | 1 | −14.82476 | −0.001 | 0.0002 |
